# Phonons of K2V8O21 in DFT: KV12Ag2Au9O36

Calculated with VASP (r²SCAN+rVV10) and phonopy.

## The displacements

| Run | Atom | Displacement (Å) | Energy above the undisplaced cell (meV) | Restoring force over displacement (eV/Å²) | Electronic steps |
| --- | --- | --- | --- | --- | --- |
| 1 | O 1 | 0.0162 0.0117 0.0000 | 4.26 | 15.508 | 13 |
| 2 | O 1 | −0.0162 0.0117 −0.0000 | 4.19 | 14.832 | 13 |
| 3 | O 1 | −0.0004 0.0000 0.0200 | 5.10 | 19.867 | 13 |
| 4 | O 4 | 0.0162 0.0117 0.0000 | 5.01 | 18.761 | 13 |
| 5 | O 4 | −0.0162 0.0117 −0.0000 | 4.75 | 18.462 | 13 |
| 6 | O 4 | −0.0004 0.0000 0.0200 | 2.39 | 6.274 | 13 |
| 7 | O 7 | 0.0162 0.0117 0.0000 | 4.37 | 13.686 | 13 |
| 8 | O 7 | −0.0162 0.0117 −0.0000 | 4.18 | 14.283 | 13 |
| 9 | O 7 | −0.0004 0.0000 0.0200 | 3.15 | 10.265 | 13 |
| 10 | O 10 | 0.0162 0.0117 0.0000 | 3.07 | 9.654 | 13 |
| 11 | O 10 | −0.0162 0.0117 −0.0000 | 3.10 | 9.593 | 13 |
| 12 | O 10 | −0.0004 0.0000 0.0200 | 8.80 | 37.281 | 13 |
| 13 | O 16 | 0.0162 0.0117 0.0000 | 3.42 | 11.817 | 13 |
| 14 | O 16 | −0.0162 0.0117 −0.0000 | 3.93 | 13.124 | 13 |
| 15 | O 16 | −0.0004 0.0000 0.0200 | 6.22 | 24.478 | 13 |
| 16 | O 19 | 0.0162 0.0117 0.0000 | 6.89 | 28.310 | 13 |
| 17 | O 19 | −0.0162 0.0117 −0.0000 | 6.66 | 28.236 | 13 |
| 18 | O 19 | −0.0004 0.0000 0.0200 | 3.14 | 10.885 | 13 |
| 19 | O 22 | 0.0162 0.0117 0.0000 | 5.19 | 19.214 | 13 |
| 20 | O 22 | −0.0162 0.0117 −0.0000 | 3.52 | 11.246 | 13 |
| 21 | O 22 | −0.0004 0.0000 0.0200 | 2.45 | 7.119 | 13 |
| 22 | O 25 | 0.0162 0.0117 0.0000 | 4.78 | 17.218 | 13 |
| 23 | O 25 | −0.0162 0.0117 −0.0000 | 4.28 | 16.770 | 13 |
| 24 | O 25 | −0.0004 0.0000 0.0200 | 6.41 | 26.404 | 13 |
| 25 | O 28 | 0.0162 0.0117 0.0000 | 4.00 | 13.999 | 13 |
| 26 | O 28 | −0.0162 0.0117 −0.0000 | 3.95 | 13.932 | 13 |
| 27 | O 28 | −0.0004 0.0000 0.0200 | 3.33 | 9.949 | 13 |
| 28 | O 31 | 0.0162 0.0117 0.0000 | 5.42 | 20.871 | 13 |
| 29 | O 31 | −0.0162 0.0117 −0.0000 | 5.07 | 20.257 | 13 |
| 30 | O 31 | −0.0004 0.0000 0.0200 | 6.03 | 24.832 | 13 |
| 31 | O 43 | 0.0162 0.0117 0.0000 | 4.26 | 15.333 | 13 |
| 32 | O 43 | −0.0004 0.0000 0.0200 | 4.11 | 14.849 | 13 |
| 33 | K 64 | 0.0162 0.0117 0.0000 | 1.66 | 2.451 | 13 |
| 34 | K 64 | −0.0162 0.0117 −0.0000 | 1.60 | 2.297 | 13 |
| 35 | K 64 | −0.0004 0.0000 0.0200 | 1.59 | 2.069 | 13 |
| 36 | V 70 | 0.0162 0.0117 0.0000 | 9.00 | 38.621 | 13 |
| 37 | V 70 | −0.0162 0.0117 −0.0000 | 8.64 | 38.320 | 13 |
| 38 | V 70 | −0.0004 0.0000 0.0200 | 9.65 | 42.186 | 13 |
| 39 | V 73 | 0.0162 0.0117 0.0000 | 5.98 | 26.199 | 13 |
| 40 | V 73 | −0.0162 0.0117 −0.0000 | 5.87 | 25.818 | 13 |
| 41 | V 73 | −0.0004 0.0000 0.0200 | 11.55 | 51.596 | 13 |
| 42 | V 76 | 0.0162 0.0117 0.0000 | 9.03 | 40.201 | 13 |
| 43 | V 76 | −0.0162 0.0117 −0.0000 | 9.27 | 39.557 | 13 |
| 44 | V 76 | −0.0004 0.0000 0.0200 | 11.69 | 51.951 | 13 |
| 45 | V 79 | 0.0162 0.0117 0.0000 | 9.52 | 43.418 | 13 |
| 46 | V 79 | −0.0162 0.0117 −0.0000 | 10.76 | 48.526 | 13 |
| 47 | V 79 | −0.0004 0.0000 0.0200 | 7.25 | 29.252 | 13 |
| 48 | O 1 | −0.0162 −0.0117 −0.0000 | 4.20 | 15.340 | 13 |
| 49 | O 1 | 0.0162 −0.0117 0.0000 | 4.06 | 14.966 | 13 |
| 50 | O 1 | 0.0004 0.0000 −0.0200 | 5.23 | 20.333 | 13 |
| 51 | O 4 | −0.0162 −0.0117 −0.0000 | 4.80 | 18.799 | 13 |
| 52 | O 4 | 0.0162 −0.0117 0.0000 | 4.94 | 18.518 | 13 |
| 53 | O 4 | 0.0004 0.0000 −0.0200 | 2.39 | 6.183 | 13 |
| 54 | O 7 | −0.0162 −0.0117 −0.0000 | 3.43 | 13.914 | 13 |
| 55 | O 7 | 0.0162 −0.0117 0.0000 | 3.76 | 13.972 | 13 |
| 56 | O 7 | 0.0004 0.0000 −0.0200 | 3.15 | 9.800 | 13 |
| 57 | O 10 | −0.0162 −0.0117 −0.0000 | 3.12 | 9.877 | 13 |
| 58 | O 10 | 0.0162 −0.0117 0.0000 | 2.99 | 9.392 | 13 |
| 59 | O 10 | 0.0004 0.0000 −0.0200 | 7.77 | 34.199 | 13 |
| 60 | O 16 | −0.0162 −0.0117 −0.0000 | 3.61 | 11.885 | 13 |
| 61 | O 16 | 0.0162 −0.0117 0.0000 | 3.64 | 13.247 | 13 |
| 62 | O 16 | 0.0004 0.0000 −0.0200 | 6.11 | 25.789 | 13 |
| 63 | O 19 | −0.0162 −0.0117 −0.0000 | 6.44 | 26.913 | 13 |
| 64 | O 19 | 0.0162 −0.0117 0.0000 | 7.24 | 29.857 | 13 |
| 65 | O 19 | 0.0004 0.0000 −0.0200 | 3.48 | 10.740 | 13 |
| 66 | O 22 | −0.0162 −0.0117 −0.0000 | 4.55 | 18.022 | 13 |
| 67 | O 22 | 0.0162 −0.0117 0.0000 | 3.33 | 11.580 | 13 |
| 68 | O 22 | 0.0004 0.0000 −0.0200 | 2.68 | 7.090 | 13 |
| 69 | O 25 | −0.0162 −0.0117 −0.0000 | 4.33 | 16.894 | 13 |
| 70 | O 25 | 0.0162 −0.0117 0.0000 | 4.77 | 17.038 | 13 |
| 71 | O 25 | 0.0004 0.0000 −0.0200 | 6.20 | 25.130 | 13 |
| 72 | O 28 | −0.0162 −0.0117 −0.0000 | 3.85 | 13.859 | 13 |
| 73 | O 28 | 0.0162 −0.0117 0.0000 | 3.94 | 14.062 | 13 |
| 74 | O 28 | 0.0004 0.0000 −0.0200 | 2.88 | 9.637 | 13 |
| 75 | O 31 | −0.0162 −0.0117 −0.0000 | 5.11 | 20.373 | 13 |
| 76 | O 31 | 0.0162 −0.0117 0.0000 | 5.43 | 20.742 | 13 |
| 77 | O 31 | 0.0004 0.0000 −0.0200 | 6.41 | 25.922 | 13 |
| 78 | O 43 | −0.0162 −0.0117 −0.0000 | 4.17 | 15.347 | 13 |
| 79 | K 64 | −0.0162 −0.0117 −0.0000 | 1.60 | 2.419 | 13 |
| 80 | K 64 | 0.0162 −0.0117 0.0000 | 1.62 | 2.354 | 13 |
| 81 | K 64 | 0.0004 0.0000 −0.0200 | 1.54 | 2.128 | 13 |
| 82 | V 70 | −0.0162 −0.0117 −0.0000 | 8.68 | 38.390 | 13 |
| 83 | V 70 | 0.0162 −0.0117 0.0000 | 9.03 | 38.582 | 13 |
| 84 | V 70 | 0.0004 0.0000 −0.0200 | 9.84 | 43.816 | 13 |
| 85 | V 73 | −0.0162 −0.0117 −0.0000 | 6.78 | 26.123 | 13 |
| 86 | V 73 | 0.0162 −0.0117 0.0000 | 6.76 | 25.892 | 13 |
| 87 | V 73 | 0.0004 0.0000 −0.0200 | 10.77 | 48.603 | 13 |
| 88 | V 76 | −0.0162 −0.0117 −0.0000 | 9.28 | 39.849 | 13 |
| 89 | V 76 | 0.0162 −0.0117 0.0000 | 8.91 | 39.821 | 13 |
| 90 | V 76 | 0.0004 0.0000 −0.0200 | 11.32 | 51.574 | 13 |
| 91 | V 79 | −0.0162 −0.0117 −0.0000 | 10.48 | 45.127 | 13 |
| 92 | V 79 | 0.0162 −0.0117 0.0000 | 10.78 | 47.769 | 13 |
| 93 | V 79 | 0.0004 0.0000 −0.0200 | 6.80 | 29.524 | 13 |
| 94 | O 43 | 0.0004 0.0000 −0.0200 | 4.11 | 14.837 | 13 |

Beyond their steps' own cost, the displaced supercells lie about 1.1 meV above the undisplaced one, or 0.012 meV/atom. The energies that are counted from it include that offset.

## The run that the report quotes

```
DAV:   7    -0.102897972252E+04   -0.26836E-04   -0.84136E-03  6992   0.634E-01    0.158E-01
DAV:   8    -0.102897995580E+04   -0.23328E-03   -0.29193E-03  7136   0.285E-01    0.982E-02
DAV:   9    -0.102897998837E+04   -0.32570E-04   -0.10223E-03  6976   0.241E-01    0.512E-02
DAV:  10    -0.102897997694E+04    0.11433E-04   -0.35120E-04  6768   0.121E-01    0.224E-02
DAV:  11    -0.102897998588E+04   -0.89391E-05   -0.14706E-04  5392   0.603E-02    0.118E-02
DAV:  12    -0.102897999034E+04   -0.44602E-05   -0.52096E-05  5064   0.398E-02    0.812E-03
DAV:  13    -0.102897999148E+04   -0.11402E-05   -0.17362E-05  4304   0.260E-02
   1 F= -.10289800E+04 E0= -.10289800E+04  d E =-.395416E-65
```

```
  FREE ENERGIE OF THE ION-ELECTRON SYSTEM (eV)
  ---------------------------------------------------
  free  energy   TOTEN  =     -1028.97999148 eV

  energy  without entropy=    -1028.97999148  energy(sigma->0) =    -1028.97999148
 POSITION                                       TOTAL-FORCE (eV/Angst)
 -----------------------------------------------------------------------------------
      3.06182      3.60903      5.26144        -0.003387     -0.007890     -0.025823
     -4.37161      5.39520      5.25768        -0.001026     -0.000615     -0.004507
      3.06182      7.18138      5.26144        -0.000563     -0.004986     -0.004498
      3.08414      5.37326      0.40709        -0.001810      0.010787      0.045383
     -4.34928      7.15944      0.40333        -0.001467     -0.013409      0.044981
     -4.34928      3.58708      0.40333        -0.009728     -0.000675      0.003765
      1.58602      5.39677      6.59192        -0.009598     -0.031630     -0.002889
      1.58602      1.82442      6.59192        -0.009707     -0.026122     -0.003344
      1.58602      8.96912      6.59192        -0.009721     -0.028197     -0.001924
      0.53754      3.58190      4.73953         0.001448     -0.002112     -0.028283
     -6.89588      5.36808      4.73577         0.001133     -0.000373     -0.020698
      0.53754      7.15425      4.73953         0.001120     -0.002059     -0.019851
      6.56894      5.36808      9.94137        -0.002910     -0.001657      0.006759
     -0.86448      7.15425      9.93761        -0.002871     -0.000634      0.006628
     -0.86448      3.58190      9.93761        -0.004147     -0.001280      0.005626
      1.61289      3.59007      1.80790        -0.198176     -0.002464      0.327482
     -5.82054      5.37625      1.80414         0.004069     -0.000165      0.012566
      1.61289      7.16243      1.80790         0.005311     -0.003724      0.012200
      2.90911      5.23106     11.97051         0.003991      0.005982     -0.002065
     -4.52432      7.01724     11.96675         0.001481     -0.002626      0.000055
     -4.52432      3.44488     11.96675        -0.010706      0.001861      0.007901
      2.32470      5.33385      3.51712        -0.007520     -0.050777     -0.001518
      2.32470      1.76150      3.51712        -0.003542      0.027214     -0.005950
      2.32470      8.90621      3.51712        -0.000586     -0.014357      0.006158
      1.06985      3.58484     13.82410         0.360166      0.003202      0.476594
     -6.36358      5.37102     13.82034        -0.008621     -0.000048      0.005575
      1.06985      7.15719     13.82410        -0.008520      0.002896      0.005619
      4.40247      5.39875      6.84369        -0.002104     -0.006099     -0.015545
     -3.03095      7.18493      6.83993        -0.002033     -0.000502     -0.015601
     -3.03095      3.61257      6.83993        -0.001814     -0.003090     -0.014481
      1.41246      5.39741      9.44158        -0.006225      0.001433      0.001314
      1.41246      1.82506      9.44158        -0.006293      0.001153      0.001407
      1.41246      8.96977      9.44158        -0.007467      0.001322      0.003608
      5.49359      5.37625     12.87300        -0.007167     -0.001400      0.006080
     -1.93983      7.16243     12.86924        -0.007307     -0.004298      0.005552
     -1.93983      3.59007     12.86924        -0.016120     -0.003182      0.008694
      4.02234      3.58709     14.27381         0.008837     -0.000511      0.054186
     -3.41108      5.37327     14.27005        -0.001053     -0.005189      0.001313
      4.02234      7.15944     14.27381        -0.001491      0.003387      0.001306
      4.19737      3.44488      2.71039        -0.000621      0.003189     -0.030079
     -3.23605      5.23106      2.70663         0.007632      0.003693     -0.004809
      4.19737      7.01724      2.71039         0.005067      0.001839     -0.003676
     -0.16347      3.61759      7.33857         0.008969     -0.003915     -0.009288
     -0.16347      0.04524      7.33857         0.005662     -0.003598     -0.006144
     -0.16347      7.18994      7.33857         0.005366     -0.003781     -0.005859
     -1.91296      8.96912      8.08522         0.008122     -0.028872     -0.005532
     -1.91296      5.39677      8.08522         0.008865     -0.028994     -0.003994
     -1.91296      1.82442      8.08522         0.008927     -0.028907     -0.003922
      4.04466      5.39520      9.41946        -0.004223     -0.003237     -0.012449
     -3.38876      7.18138      9.41570        -0.004211     -0.003608     -0.012108
     -3.38876      3.60903      9.41570        -0.003583     -0.003764     -0.009802
     -2.65164      8.90621     11.16002         0.006145     -0.018906     -0.010298
     -2.65164      5.33385     11.16002         0.004895     -0.022231     -0.009371
     -2.65164      1.76150     11.16002         0.003847     -0.011755     -0.008966
      6.03664      5.37101      0.85680         0.020358      0.004142      0.011998
     -1.39679      7.15719      0.85304         0.020473     -0.001509      0.012283
     -1.39679      3.58484      0.85304         0.017364      0.001215      0.009711
     -1.73941      8.96977      5.23556         0.007634      0.001006     -0.008419
     -1.73941      5.39741      5.23556         0.009217      0.001495     -0.007538
     -1.73941      1.82506      5.23556         0.009325      0.001179     -0.007732
      2.70401      3.61257      7.83721         0.001339     -0.003129      0.003581
     -4.72942      5.39875      7.83345         0.001449     -0.003314      0.006620
      2.70401      7.18493      7.83721         0.001540     -0.002873      0.006746
     -0.46530      8.93383      2.75048         0.002077     -0.000301     -0.002051
     -0.46530      5.36148      2.75048        -0.008247      0.005220      0.000988
     -0.46530      1.78912      2.75048        -0.008619     -0.005746      0.000801
      0.13836      5.36148     11.92666         0.007424     -0.009184      0.009773
      0.13836      1.78912     11.92666         0.007571      0.008895      0.009932
      0.13836      8.93383     11.92666        -0.000239     -0.000850      0.000015
      4.51782      3.61570      6.29285        -0.000582      0.001635      0.016568
     -2.91561      5.40187      6.28909        -0.008326     -0.000433      0.007757
      4.51782      7.18805      6.29285        -0.008220      0.002925      0.006987
      5.90793      5.38160      8.47722        -0.004053      0.036765      0.004461
     -1.52550      7.16777      8.47346        -0.003325      0.035537      0.004105
     -1.52550      3.59542      8.47346        -0.004329      0.036376      0.005659
      2.49019      3.59030      0.33061        -0.168561     -0.001450     -1.050861
     -4.94279      5.37647      0.30685         0.016976      0.002758     -0.025364
      2.49064      7.16265      0.31061         0.016146     -0.005722     -0.025374
      4.36485      5.19627     11.32523        -0.004169      0.016339      0.006578
     -3.06857      6.98245     11.32148        -0.001464      0.025386      0.004425
     -3.06857      3.41010     11.32148         0.012922      0.019361     -0.003822
      1.19855      3.59542      6.20368        -0.004401      0.036812      0.030968
     -6.23487      5.38160      6.19992        -0.000590      0.033646      0.021002
      1.19855      7.16778      6.20368        -0.002218      0.037209      0.018614
      4.61585      5.37647     14.37029        -0.020173     -0.040999     -0.008725
     -2.81758      7.16265     14.36653        -0.021008      0.037203     -0.008921
     -2.81758      3.59030     14.36653        -0.006809     -0.001853     -0.004395
      2.58867      5.40187      8.38805         0.012393      0.001950      0.011187
     -4.84476      7.18805      8.38429         0.012840      0.000427      0.010631
     -4.84476      3.61570      8.38429         0.012696      0.001188      0.007550
      2.74163      3.41010      3.35566         0.008253      0.010089      0.160732
     -4.69180      5.19627      3.35191        -0.010900     -0.009420      0.008440
      2.74163      6.98245      3.35566        -0.006499      0.041707      0.007607
 -----------------------------------------------------------------------------------
    total drift:                                0.000192     -0.006758      0.001272
```

## Frequencies at the wave vectors that the supercell holds, in THz

(−0.333, −0.333, 0.000): 2.63 2.87 2.94 2.99 3.15 3.19 3.54 3.54 3.67 3.81 3.82 3.89 4.00 4.04 4.30 4.41 4.61 4.82 5.09 5.22 5.33 5.49 5.60 5.69 5.69 6.12 6.16 6.25 6.59 6.81 7.03 7.05 7.30 7.58 7.66 8.02 8.23 8.59 8.94 9.07 9.34 9.57 10.04 10.21 10.25 10.52 10.73 10.93 11.08 11.18 11.33 11.58 11.70 11.88 11.97 12.06 12.12 12.17 12.38 12.56 12.60 12.81 13.21 13.65 13.71 13.90 14.19 14.39 15.07 15.15 15.25 16.10 16.27 19.01 19.11 20.10 21.00 23.30 23.86 23.92 24.04 24.44 25.35 26.68 26.93 29.46 29.52 30.51 30.69 31.00 31.05 31.63 31.83

Further known sources of error: the phonons' missing dipole–dipole term.
